# A shear to the peak of the stress for S1: Ta4Se3O19

Its self-consistent runs, the preliminary ones and those for corrections included. Energies and band edges depend on the cutoff and k-points, and different programs and functionals share no zero. A gap that is reported also takes in k-points off these meshes
| Program | Functional | Cutoff (eV) | Cell | Å³/atom | k-points | Energy (eV) | Band edges on its mesh (eV) | Pressure (GPa) | Largest force (eV/Å) |
| --- | --- | --- | --- | --- | --- | --- | --- | --- | --- |
| Our DFT code | r2scan+rvv10 (spin) | 500 | Ta4Se3O19 | 13.686 | 19 | −66994.39429 | 5.1578 7.9304 | −0.617 | 0.1770 |
| Our DFT code | r2scan+rvv10 (spin) | 500 | Ta4Se3O19 | 13.645 | 19 | −66994.39884 | 5.2031 7.9750 | −0.001 | 0.0020 |
| Our DFT code | r2scan+rvv10 (spin) | 500 | Ta4Se3O19 | 13.645 | 61 | −66994.39918 | 5.1992 7.9762 | −0.001 | 0.0027 |
| Our DFT code | r2scan+rvv10 (spin) | 500 | Ta4Se3O19 | 13.645 | 26 | −66994.38866 | 5.1762 7.9571 | 0.167 | 0.0021 |
| Our DFT code | r2scan+rvv10 (spin) | 500 | Ta4Se3O19 | 13.781 | 26 | −66994.37650 | 5.0487 7.8493 | −0.594 | 0.0013 |
| Our DFT code | r2scan+rvv10 (spin) | 500 | Ta4Se3O19 | 13.781 | 26 | −66994.37524 | 5.0510 7.8356 | −0.545 | 0.0014 |
| Our DFT code | r2scan+rvv10 (spin) | 500 | Ta4Se3O19 | 13.781 | 26 | −66994.38038 | 5.0613 7.8469 | −0.646 | 0.0012 |
| Our DFT code | r2scan+rvv10 (spin) | 500 | Ta4Se3O19 | 13.645 | 26 | −66994.38384 | 5.1814 7.9745 | 0.178 | 0.0013 |
| Our DFT code | r2scan+rvv10 (spin) | 500 | Ta4Se3O19 | 13.645 | 26 | −66994.38501 | 5.1828 7.9625 | 0.146 | 0.0020 |
| Our DFT code | r2scan+rvv10 (spin) | 500 | Ta4Se3O19 | 13.671 | 26 | −66994.38976 | 5.1539 7.9370 | −0.002 | 0.0014 |
| Our DFT code | r2scan+rvv10 (spin) | 500 | Ta4Se3O19 | 13.751 | 26 | −66994.25222 | 5.0434 7.8155 | −0.071 | 0.0021 |
| Our DFT code | r2scan+rvv10 (spin) | 500 | Ta4Se3O19 | 13.737 | 26 | −66994.25218 | 5.0579 7.8292 | 0.000 | 0.0015 |
| Our DFT code | r2scan+rvv10 (spin) | 500 | Ta4Se3O19 | 13.822 | 26 | −66993.84002 | 4.9840 7.6753 | −0.219 | 0.0015 |
| Our DFT code | r2scan+rvv10 (spin) | 500 | Ta4Se3O19 | 13.778 | 26 | −66993.83961 | 5.0256 7.7153 | 0.009 | 0.0017 |
| Our DFT code | r2scan+rvv10 (spin) | 500 | Ta4Se3O19 | 13.817 | 26 | −66993.21577 | 5.0200 7.5890 | −0.352 | 0.0099 |
| Our DFT code | r2scan+rvv10 (spin) | 500 | Ta4Se3O19 | 13.750 | 26 | −66993.22154 | 5.0839 7.6377 | 0.061 | 0.0072 |
| Our DFT code | r2scan+rvv10 (spin) | 500 | Ta4Se3O19 | 13.752 | 26 | −66993.22259 | 5.0823 7.6348 | 0.008 | 0.0088 |
| Our DFT code | r2scan+rvv10 (spin) | 500 | Ta4Se3O19 | 13.722 | 26 | −66992.45476 | 5.1843 7.4813 | −0.273 | 0.0085 |
| Our DFT code | r2scan+rvv10 (spin) | 500 | Ta4Se3O19 | 13.684 | 26 | −66992.46660 | 5.2153 7.4902 | −0.033 | 0.0070 |
| Our DFT code | r2scan+rvv10 (spin) | 500 | Ta4Se3O19 | 13.614 | 26 | −66991.56431 | 5.4575 7.2223 | −0.048 | 0.0112 |
| Our DFT code | r2scan+rvv10 (spin) | 500 | Ta4Se3O19 | 13.612 | 26 | −66991.57267 | 5.4386 7.1687 | −0.043 | 0.0099 |
| Our DFT code | r2scan+rvv10 (spin) | 500 | Ta4Se3O19 | 13.603 | 26 | −66991.57498 | 5.4443 7.1632 | −0.007 | 0.0068 |
| Our DFT code | r2scan+rvv10 (spin) | 500 | Ta4Se3O19 | 13.519 | 26 | −66991.53242 | 5.4700 8.1025 |  | 0.5997 |
| Our DFT code | r2scan+rvv10 (spin) | 500 | Ta4Se3O19 | 13.519 | 26 | −66991.64495 | 5.4085 8.0338 | 2.978 | 0.0052 |
| Our DFT code | r2scan+rvv10 (spin) | 500 | Ta4Se3O19 | 13.716 | 26 | −66991.91327 | 5.1797 7.8623 | 2.340 | 0.0081 |
| Our DFT code | r2scan+rvv10 (spin) | 500 | Ta4Se3O19 | 13.906 | 26 | −66992.09486 | 4.9724 7.7102 | 1.692 | 0.0076 |
| Our DFT code | r2scan+rvv10 (spin) | 500 | Ta4Se3O19 | 14.099 | 26 | −66992.22136 | 4.7722 7.5694 | 1.095 | 0.0094 |
| Our DFT code | r2scan+rvv10 (spin) | 500 | Ta4Se3O19 | 14.286 | 26 | −66992.29747 | 4.5898 7.4433 | 0.551 | 0.0108 |
| Our DFT code | r2scan+rvv10 (spin) | 500 | Ta4Se3O19 | 14.462 | 26 | −66992.32973 | 4.4293 7.3348 | 0.065 | 0.0110 |
| Our DFT code | r2scan+rvv10 (spin) | 500 | Ta4Se3O19 | 14.500 | 26 | −66992.33212 | 4.4027 7.3190 | −0.022 | 0.0112 |
| Our DFT code | r2scan+rvv10 (spin) | 500 | Ta4Se3O19 | 14.501 | 26 | −66992.33254 | 4.4040 7.3219 | −0.017 | 0.0112 |
| Our DFT code | r2scan+rvv10 (spin) | 500 | Ta4Se3O19 | 14.496 | 26 | −66992.33255 | 4.4056 7.3240 | 0.003 | 0.0103 |
| Our DFT code | r2scan+rvv10 (spin) | 500 | Ta4Se3O19 | 14.497 | 26 | −66992.33260 | 4.4053 7.3236 | −0.003 | 0.0096 |
| Our DFT code | r2scan+rvv10 (spin) | 500 | Ta4Se3O19 | 14.496 | 26 | −66992.33257 | 4.4054 7.3238 | −0.001 | 0.0086 |
| Our DFT code | r2scan+rvv10 (spin) | 500 | Ta4Se3O19 | 13.644 | 26 | −66992.03859 | 5.3311 7.3571 | −0.051 | 0.0061 |
| Our DFT code | r2scan+rvv10 (spin) | 500 | Ta4Se3O19 | 13.633 | 26 | −66992.03912 | 5.3447 7.3669 | −0.003 | 0.0067 |
| Our DFT code | r2scan+rvv10 (spin) | 500 | Ta4Se3O19 | 13.561 | 26 | −66991.08187 | 5.5477 6.9759 | 0.235 | 0.0103 |
| Our DFT code | r2scan+rvv10 (spin) | 500 | Ta4Se3O19 | 13.607 | 26 | −66991.08850 | 5.4930 6.9366 | 0.073 | 0.0090 |
| Our DFT code | r2scan+rvv10 (spin) | 500 | Ta4Se3O19 | 13.605 | 26 | −66991.33419 | 5.4704 7.0444 | −0.009 | 0.0095 |
| Our DFT code | r2scan+rvv10 (spin) | 500 | Ta4Se3O19 | 13.609 | 26 | −66991.34106 | 5.5150 7.5303 | 4.522 | 1.2108 |
| Our DFT code | r2scan+rvv10 (spin) | 500 | Ta4Se3O19 | 13.609 | 26 | −66991.43296 | 5.4059 7.9837 | 4.364 | 0.0088 |
| Our DFT code | r2scan+rvv10 (spin) | 500 | Ta4Se3O19 | 14.099 | 26 | −66991.84487 | 4.9117 7.6253 | 2.358 | 0.0111 |
| Our DFT code | r2scan+rvv10 (spin) | 500 | Ta4Se3O19 | 14.411 | 26 | −66992.02687 | 4.6129 7.3847 | 1.222 | 0.0073 |
| Our DFT code | r2scan+rvv10 (spin) | 500 | Ta4Se3O19 | 14.648 | 26 | −66992.11332 | 4.3951 7.1580 | 0.475 | 0.0099 |
| Our DFT code | r2scan+rvv10 (spin) | 500 | Ta4Se3O19 | 14.823 | 26 | −66992.16156 | 4.2230 6.8077 | −0.003 | 0.0078 |
| Our DFT code | r2scan+rvv10 (spin) | 500 | Ta4Se3O19 | 14.922 | 26 | −66992.18324 | 4.1170 6.7038 | −0.270 | 0.0095 |
| Our DFT code | r2scan+rvv10 (spin) | 500 | Ta4Se3O19 | 14.898 | 26 | −66992.19471 | 4.1213 6.6979 | −0.241 | 0.0095 |
| Our DFT code | r2scan+rvv10 (spin) | 500 | Ta4Se3O19 | 14.777 | 26 | −66992.20702 | 4.1958 6.7440 | −0.005 | 0.0107 |
| Our DFT code | r2scan+rvv10 (spin) | 500 | Ta4Se3O19 | 14.767 | 26 | −66992.20756 | 4.2089 6.7507 | 0.024 | 0.0064 |
| Our DFT code | r2scan+rvv10 (spin) | 500 | Ta4Se3O19 | 14.770 | 26 | −66992.20755 | 4.2069 6.7501 | 0.006 | 0.0145 |
| Our DFT code | r2scan+rvv10 (spin) | 500 | Ta4Se3O19 | 14.772 | 26 | −66992.20753 | 4.2058 6.7479 | −0.001 | 0.0096 |
